# A search under pressure: AgB3PbF12

DFT here is VASP in r²SCAN+rVV10.

S26 at 1 GPa, as DFT relaxed it:
P-1; a 6.763, b 7.300, c 9.376, α 67.1, β 80.5, γ 64.7
Ag 2i 0.749 0.469 0.565
B 2i 0.750 0.033 0.435
B 2i 0.750 0.642 0.216
B 2i 0.750 0.289 0.923
Pb 2i 0.750 0.838 0.824
F 2i 0.067 0.797 0.988
F 2i 0.085 0.915 0.657
F 2i 0.367 0.143 0.879
F 2i 0.567 0.284 0.012
F 2i 0.585 0.072 0.343
F 2i 0.836 0.811 0.534
F 2i 0.867 0.522 0.121
F 2i 0.713 0.505 0.822
F 2i 0.335 0.844 0.466
F 2i 0.109 0.361 0.689
F 2i 0.213 0.827 0.178
F 2i 0.609 0.551 0.311
Ag has 10 F at 2.47–2.94 Å; B has 4 F at 1.38–1.43 Å; Pb has 12 F at 2.55–2.81 Å.

VASP's OSZICAR for S26 at 1 GPa, and the stress from its OUTCAR, to which the script adds a correction for the finite basis (the Pulay stress):
       N       E                     dE             d eps       ncg     rms          rms(c)
DAV:   1    -0.355985428497E+03   -0.35599E+03   -0.59672E+00 11456   0.185E+01    0.178E+00
DAV:   2    -0.355984625375E+03    0.80312E-03   -0.57408E-01 14640   0.528E+00    0.106E+00
DAV:   3    -0.355980643274E+03    0.39821E-02   -0.12803E-01 14144   0.201E+00    0.533E-01
DAV:   4    -0.355977946343E+03    0.26969E-02   -0.96166E-03 14104   0.743E-01    0.316E-01
DAV:   5    -0.355977237840E+03    0.70850E-03   -0.67587E-03 13472   0.563E-01    0.597E-02
DAV:   6    -0.355977242949E+03   -0.51095E-05   -0.39645E-04 14208   0.157E-01    0.376E-02
DAV:   7    -0.355977238894E+03    0.40552E-05   -0.12142E-04 13400   0.750E-02    0.920E-03
DAV:   8    -0.355977242998E+03   -0.41036E-05   -0.68452E-06  6776   0.288E-02
   1 F= -.35597724E+03 E0= -.35597724E+03  d E =-.448625E-25
  in kB       4.71860     4.93877     5.76997     0.21756    -0.00880     0.02500
  external pressure =        5.14 kB  Pullay stress =        0.00 kB

S1 at 1 GPa, as DFT relaxed it:
P21; a 8.773, b 6.131, c 8.887, α 90.0, β 119.5, γ 90.0
Ag 2a 0.455 0.982 0.000
B 2a 0.206 0.726 0.099
B 2a 0.600 0.244 0.391
B 2a 0.110 0.228 0.709
Pb 2a 0.834 0.733 0.667
F 2a 0.293 0.261 0.788
F 2a 0.505 0.762 0.791
F 2a 0.975 0.232 0.010
F 2a 0.288 0.673 0.001
F 2a 0.084 0.026 0.768
F 2a 0.698 0.054 0.433
F 2a 0.290 0.927 0.552
F 2a 0.964 0.895 0.242
F 2a 0.750 0.070 0.773
F 2a 0.267 0.931 0.175
F 2a 0.963 0.725 0.470
F 2a 0.508 0.743 0.535
Ag has 7 F at 2.40–2.78 Å; B has 4 F at 1.39–1.42 Å; Pb has 9 F at 2.50–2.73 Å.

VASP's OSZICAR for S1 at 1 GPa, and the stress from its OUTCAR, to which the script adds a correction for the finite basis (the Pulay stress):
       N       E                     dE             d eps       ncg     rms          rms(c)
DAV:   1    -0.355963176384E+03   -0.35596E+03   -0.67896E+00  7432   0.178E+01    0.207E+00
DAV:   2    -0.355905796937E+03    0.57379E-01   -0.65113E-01  8448   0.666E+00    0.115E+00
DAV:   3    -0.355893780136E+03    0.12017E-01   -0.14311E-01  8224   0.221E+00    0.404E-01
DAV:   4    -0.355894467059E+03   -0.68692E-03   -0.17642E-02  8440   0.899E-01    0.167E-01
DAV:   5    -0.355894169130E+03    0.29793E-03   -0.28933E-03  7912   0.323E-01    0.584E-02
DAV:   6    -0.355894159401E+03    0.97289E-05   -0.79392E-04  8280   0.212E-01    0.189E-02
DAV:   7    -0.355894157020E+03    0.23814E-05   -0.13100E-04  7864   0.927E-02    0.117E-02
DAV:   8    -0.355894161419E+03   -0.43990E-05   -0.25800E-05  4488   0.378E-02
   1 F= -.35589416E+03 E0= -.35589416E+03  d E =-.987307E-86
  in kB       5.89089     5.55828     5.48386     0.00000     0.00000     0.23760
  external pressure =        5.64 kB  Pullay stress =        0.00 kB

S3 at 1 GPa, as DFT relaxed it:
P63/m; a 8.836, b 8.836, c 6.193, α 90.0, β 90.0, γ 120.0
Ag 2b 0.000 0.000 0.500
B 6h 0.394 0.294 0.750
Pb 2d 0.333 0.667 0.750
F 12i 0.442 0.239 0.935
F 6h 0.006 0.531 0.750
F 6h 0.218 0.009 0.250
Ag has 6 F at 2.44 Å; B has 4 F at 1.39–1.42 Å; Pb has 9 F at 2.51–2.60 Å.

VASP's OSZICAR for S3 at 1 GPa, and the stress from its OUTCAR, to which the script adds a correction for the finite basis (the Pulay stress):
       N       E                     dE             d eps       ncg     rms          rms(c)
DAV:   1    -0.355926968725E+03   -0.35593E+03   -0.68921E+00  4432   0.180E+01    0.208E+00
DAV:   2    -0.355869887582E+03    0.57081E-01   -0.68215E-01  5008   0.685E+00    0.116E+00
DAV:   3    -0.355856332317E+03    0.13555E-01   -0.14201E-01  4944   0.224E+00    0.404E-01
DAV:   4    -0.355856875672E+03   -0.54336E-03   -0.17480E-02  5112   0.861E-01    0.165E-01
DAV:   5    -0.355856504542E+03    0.37113E-03   -0.27440E-03  4696   0.311E-01    0.584E-02
DAV:   6    -0.355856470919E+03    0.33624E-04   -0.85154E-04  5064   0.204E-01    0.205E-02
DAV:   7    -0.355856467509E+03    0.34102E-05   -0.13655E-04  4864   0.938E-02    0.118E-02
DAV:   8    -0.355856475042E+03   -0.75332E-05   -0.39618E-05  3280   0.448E-02
   1 F= -.35585648E+03 E0= -.35585648E+03  d E =-.995383E-69
  in kB       4.83562     4.83562     4.17710    -0.00001     0.00000     0.00000
  external pressure =        4.62 kB  Pullay stress =        0.00 kB

B2PbF8 at 1 GPa, as DFT relaxed it:
Fddd (origin choice 1); a 6.696, b 10.981, c 13.452, α 90.0, β 90.0, γ 90.0
B 16f 0.250 0.555 0.750
Pb 8b 0.500 0.000 0.000
F 32h 0.915 0.125 0.770
F 32h 0.288 0.024 0.832
B has 4 F at 1.38–1.43 Å; Pb has 12 F at 2.64–2.73 Å.

VASP's OSZICAR for B2PbF8 at 1 GPa, and the stress from its OUTCAR, to which the script adds a correction for the finite basis (the Pulay stress):
       N       E                     dE             d eps       ncg     rms          rms(c)
DAV:   1    -0.251475189028E+03   -0.25148E+03   -0.39574E+00  9076   0.216E+01    0.138E+00
DAV:   2    -0.251489694812E+03   -0.14506E-01   -0.36408E-01 12252   0.510E+00    0.722E-01
DAV:   3    -0.251486644743E+03    0.30501E-02   -0.23329E-02 11388   0.105E+00    0.276E-01
DAV:   4    -0.251487764868E+03   -0.11201E-02   -0.29813E-03 11372   0.389E-01    0.117E-01
DAV:   5    -0.251487766019E+03   -0.11517E-05   -0.10507E-03 11924   0.353E-01    0.374E-02
DAV:   6    -0.251487752800E+03    0.13219E-04   -0.11663E-04 11476   0.122E-01    0.126E-02
DAV:   7    -0.251487756784E+03   -0.39835E-05   -0.10683E-05  6060   0.315E-02
   1 F= -.25148776E+03 E0= -.25148776E+03  d E =-.314800E-39
  in kB       6.38025     6.68114     6.64414     0.00000    -0.00000    -0.00000
  external pressure =        6.57 kB  Pullay stress =        0.00 kB

AgBF4 at 1 GPa, as DFT relaxed it:
Pnma; a 7.912, b 5.151, c 6.596, α 90.0, β 90.0, γ 90.0
Ag 4c 0.178 0.250 0.169
B 4c 0.430 0.750 0.186
F 4c 0.081 0.750 0.420
F 4c 0.792 0.750 0.444
F 8d 0.922 0.528 0.188
Ag has 10 F at 2.49–2.83 Å; B has 4 F at 1.39–1.41 Å.

VASP's OSZICAR for AgBF4 at 1 GPa, and the stress from its OUTCAR, to which the script adds a correction for the finite basis (the Pulay stress):
       N       E                     dE             d eps       ncg     rms          rms(c)
DAV:   1    -0.209866344898E+03   -0.20987E+03   -0.47560E+00  6246   0.170E+01    0.179E+00
DAV:   2    -0.209832329376E+03    0.34016E-01   -0.23651E-01  7208   0.423E+00    0.103E+00
DAV:   3    -0.209828674362E+03    0.36550E-02   -0.68563E-02  6984   0.149E+00    0.403E-01
DAV:   4    -0.209828319125E+03    0.35524E-03   -0.13092E-02  6928   0.104E+00    0.182E-01
DAV:   5    -0.209827863123E+03    0.45600E-03   -0.16692E-03  7640   0.296E-01    0.330E-02
DAV:   6    -0.209827909149E+03   -0.46027E-04   -0.20640E-04  6632   0.116E-01    0.228E-02
DAV:   7    -0.209827918927E+03   -0.97779E-05   -0.61064E-06  3752   0.318E-02    0.132E-02
DAV:   8    -0.209827923161E+03   -0.42336E-05   -0.82653E-06  3480   0.275E-02
   1 F= -.20982792E+03 E0= -.20982792E+03  d E =-.796536E-25
  in kB       4.29802     3.48895     3.98144     0.00000     0.00000     0.00000
  external pressure =        3.92 kB  Pullay stress =        0.00 kB
